# Excerpts of the magnetic runs: ErCrInO5 (part 1 of 2)

The nominal charges in ErCrInO5 are Er +3, Cr +6, In +1 and O -2.

Starting structure, polymorph S92, as r²SCAN+rVV10 relaxed it
atoms  volume (Å³ an atom)
64     11.715

Our DFT code, linear response in r²SCAN+U, polymorph S92, in a first state, with U in = Er 4.0 eV, cell repeated 1×1×1
Crystal: 64 atoms, lattice volume = 749.771 Å³
The response gave no U.

Our DFT code, linear response in r²SCAN+U, polymorph S92, in the lowest state of the search below, with U in = Er 4.0 eV, cell repeated 1×1×1
Crystal: 64 atoms, lattice volume = 749.771 Å³
The response gave no U.

U by element, polymorph S92. The U used comes from the state before the last search, as the mean over that element's sites, and the last column is how far it moves when recalculated in that search's lowest state
element  U used (eV)  from                           change (eV)
Er       4.0          not calculated: a trial value  no usable value

Occupation-matrix control in r²SCAN+U, polymorph S92, Er with 11 electrons: 62 of 63 starts converged (its two orbital bases give 63 distinct high-spin fillings), and the lowest 10 are listed.
  
start                                                                              above lowest (eV an ion)  gap (eV)  moments (μB)
↑ x3 y3 z3 x(y2-z2) y(z2-x2) z(x2-y2) xyz, ↓ z3 x(y2-z2) y(z2-x2) xyz              0.0000                    0.06      Cr |m| 0.13 to 1.48 Er |m| 2.96 to 2.97
↑ x3 y3 z3 x(y2-z2) y(z2-x2) z(x2-y2) xyz, ↓ x3 z3 y(z2-x2) xyz                    0.0084                    0.04      Cr |m| 0.06 to 1.49 Er |m| 2.96 to 2.97
↑ x3 y3 z3 x(y2-z2) y(z2-x2) z(x2-y2) xyz, ↓ y3 x(y2-z2) z(x2-y2) xyz              0.0104                    0.05      Cr |m| 0.36 to 1.47 Er |m| 2.96 to 2.97
↑ z3 xz2 yz2 z(x2-y2) xyz x(x2-3y2) y(3x2-y2), ↓ z3 xz2 x(x2-3y2) y(3x2-y2)        0.0491                    0.05      Cr |m| 0.35 to 1.47 Er |m| 2.96 to 2.97
↑ z3 xz2 yz2 z(x2-y2) xyz x(x2-3y2) y(3x2-y2), ↓ z(x2-y2) xyz x(x2-3y2) y(3x2-y2)  0.0491                    0.05      Cr |m| 0.36 to 1.47 Er |m| 2.96 to 2.97
↑ z3 xz2 yz2 z(x2-y2) xyz x(x2-3y2) y(3x2-y2), ↓ z3 xz2 yz2 y(3x2-y2)              0.0492                    0.05      Cr |m| 0.36 to 1.47 Er |m| 2.96 to 2.97
↑ z3 xz2 yz2 z(x2-y2) xyz x(x2-3y2) y(3x2-y2), ↓ z3 xz2 yz2 x(x2-3y2)              0.0492                    0.05      Cr |m| 0.36 to 1.47 Er |m| 2.96 to 2.97
↑ x3 y3 z3 x(y2-z2) y(z2-x2) z(x2-y2) xyz, ↓ x3 y3 z3 y(z2-x2)                     0.0496                    0.06      Cr |m| 0.35 to 1.47 Er |m| 2.96 to 2.97
↑ x3 y3 z3 x(y2-z2) y(z2-x2) z(x2-y2) xyz, ↓ z3 x(y2-z2) z(x2-y2) xyz              0.0565                    0.07      Cr |m| 0.12 to 1.48 Er |m| 2.96 to 2.98
↑ z3 xz2 yz2 z(x2-y2) xyz x(x2-3y2) y(3x2-y2), ↓ xz2 z(x2-y2) xyz y(3x2-y2)        0.0578                    0.06      Cr |m| 0.13 to 1.48 Er |m| 2.96 to 2.97

The routes to the ground state at that U, polymorph S92. Each is named for its start, which the run is free to leave. The fillings tried have the nominal charge's count of electrons, or one within an electron of it. Where none of them beat the state that the search began with, an element's lowest filling is that state's
route                          E (eV)         gap (eV)  moments (μB)
lowest of all                  -191551.43114  0.072     Cr +1.47,-1.41,-1.46,+1.41,-1.39,+1.36,+1.34,-1.37 Er +2.97,+2.97,+2.96,+2.97,+2.96,+2.96,+2.97,+2.96
each element's lowest filling  -191549.82382  0.023     Cr +1.49,+0.16,-0.03,+1.42,+0.28,+0.39,+1.45,+1.21 Er +2.97,+2.98,+2.97,+2.98,+2.96,+2.96,+2.97,+2.97
Our code's search              -191551.43114  0.072     Cr +1.47,-1.41,-1.46,+1.41,-1.39,+1.36,+1.34,-1.37 Er +2.97,+2.97,+2.96,+2.97,+2.96,+2.96,+2.97,+2.96
U-ramping                      not converged            none

Unlike fillings after relaxation of the cell and atoms in r²SCAN+U+D4, polymorph S92. The spin orders are calculated on filling 2
state      atoms  volume (Å³ an atom)  space group  E (eV)         gap (eV)  moments (μB)
filling 1  64     11.995               P1           -191559.59047  0.189     Cr +1.63,-0.01,+0.00,+1.65,+1.61,-1.61,-1.62,+1.61 Er +2.97,+2.97,+2.97,+2.98,+2.97,+2.97,+2.97,+2.97
filling 2  64     11.996               P1           -191559.5938   0.224     Cr +1.61,-0.01,+0.02,+1.65,-1.61,-1.61,+1.62,+1.61 Er +2.97,+2.97,+2.97,+2.98,+2.96,+2.97,+2.97,+2.97

The same in HSE06+D4, polymorph S92
state      E (eV)         gap (eV)  moments (μB)
filling 2  -191277.33066  2.344     Cr +1.64,-1.62,-1.63,+1.63,-1.65,-1.65,+1.65,+1.65 Er +2.97,+2.97,+2.96,+2.97,+2.96,+2.96,+2.97,+2.97
filling 1  -191277.37014  2.305     Cr +1.66,+1.64,+1.65,+1.66,+1.64,-1.65,-1.65,+1.64 Er +2.97,+2.97,+2.96,+2.97,+2.96,+2.96,+2.97,+2.97

The primitive cell to which the supercells and wavevectors below refer, and its spins, polymorph S92
a =   5.7881  -0.0034   0.0028  (Å; length 5.788)
b =   0.0089   7.8023   0.0506  (Å; length 7.802)
c =   0.0329   0.6247  17.0047  (Å; length 17.016)
element  fractional position   moment (μB)
Er       0.9455 0.4598 0.9432  +2.97
Er       0.9449 0.0712 0.5494  +2.97
Er       0.4447 0.7208 0.9604  +2.97
Er       0.9440 0.7593 0.7899  +2.98
Er       0.4458 0.5896 0.2913  +2.96
Er       0.9455 0.5073 0.4489  +2.96
Er       0.9437 0.0621 0.0389  +2.97
Er       0.9450 0.8486 0.3106  +2.97







No Monte Carlo for polymorph S92, as the fit doesn't determine the couplings: it misses an order that is left out by over two fifths of the rms energy
range of the orders' energies, a spin, over k_B (K): 1.41e+03

The lowest order after its own relaxation in r²SCAN+U+D4, polymorph S92. A supercell has its own k-mesh, so this energy doesn't compare with the primitive cell's
state         atoms  volume (Å³ an atom)  space group  E (eV)         gap (eV)  moments (μB)
lowest order  128    12.012               P1           -383121.85925  0.378     Cr |m| 1.62 to 1.65 Er |m| 2.97 to 2.98

Our DFT code, high-frequency dielectric response in HSE06, polymorph S92
The run gave no tensor, so it sets no share of exact exchange, and the final method is HSE06+D4.

The calculations on polymorph S92 stopped here
The hybrid's relaxation didn't end.

Starting structure, polymorph S976, as r²SCAN+rVV10 relaxed it
atoms  volume (Å³ an atom)
32     11.080

Our DFT code, linear response in r²SCAN+U, polymorph S976, in a first state, with U in = Cr 4.0 eV, Er 4.0 eV, cell repeated 2×1×1
Crystal: 64 atoms, lattice volume = 709.122 Å³
Cr (atom 20 and its equivalents): n₀ = 4.1270, χ₀ = -0.4184 eV⁻¹, χ = -0.1380 eV⁻¹, U = 4.856 eV
Cr (atom 21 and its equivalents): n₀ = 4.1383, χ₀ = -0.4279 eV⁻¹, χ = -0.1378 eV⁻¹, U = 4.918 eV
Cr (atom 22 and its equivalents): n₀ = 4.1280, χ₀ = -0.4181 eV⁻¹, χ = -0.1377 eV⁻¹, U = 4.870 eV
Cr (atom 23 and its equivalents): n₀ = 4.1279, χ₀ = -0.4178 eV⁻¹, χ = -0.1377 eV⁻¹, U = 4.869 eV
Er (atom 28 and its equivalents): n₀ = 10.9975, χ₀ = -0.0121 eV⁻¹, χ = -0.0121 eV⁻¹, U = -0.024 eV
Er (atom 29 and its equivalents): n₀ = 10.9975, χ₀ = -0.0121 eV⁻¹, χ = -0.0121 eV⁻¹, U = -0.022 eV
Er (atom 30 and its equivalents): n₀ = 11.0010, χ₀ = -0.0124 eV⁻¹, χ = -0.0124 eV⁻¹, U = 0.025 eV
Er (atom 31 and its equivalents): n₀ = 11.0007, χ₀ = -0.0123 eV⁻¹, χ = -0.0123 eV⁻¹, U = 0.045 eV

Mean energy of the shell's filled levels (eV), polymorph S976, and the U at which r²SCAN+U meets HSE06: U in + (HSE06 − at U in) / (at U in + 1 − at U in)
element  measured from                      HSE06   at U in  at U in + 1  U (eV)
Er       the mean of the filled O p levels  -0.784  -1.189   -1.731       3.25

Our DFT code, linear response in r²SCAN+U, polymorph S976, in the lowest state of the search below, with U in = Cr 4.88 eV, Er 3.25 eV, cell repeated 2×1×1
Crystal: 64 atoms, lattice volume = 709.122 Å³
Cr (atom 20 and its equivalents): n₀ = 4.1166, χ₀ = -0.4058 eV⁻¹, χ = -0.1336 eV⁻¹, U = 5.022 eV
Cr (atom 21 and its equivalents): n₀ = 4.1166, χ₀ = -0.4058 eV⁻¹, χ = -0.1336 eV⁻¹, U = 5.022 eV
Cr (atom 22 and its equivalents): n₀ = 4.1166, χ₀ = -0.4058 eV⁻¹, χ = -0.1336 eV⁻¹, U = 5.022 eV
Cr (atom 23 and its equivalents): n₀ = 4.1166, χ₀ = -0.4058 eV⁻¹, χ = -0.1336 eV⁻¹, U = 5.022 eV
Er (atom 28 and its equivalents): n₀ = 11.0008, χ₀ = -0.0137 eV⁻¹, χ = -0.0136 eV⁻¹, U = 0.727 eV
Er (atom 29 and its equivalents): n₀ = 11.0008, χ₀ = -0.0137 eV⁻¹, χ = -0.0136 eV⁻¹, U = 0.727 eV
Er (atom 30 and its equivalents): n₀ = 11.0034, χ₀ = -0.0141 eV⁻¹, χ = -0.0139 eV⁻¹, U = 0.704 eV
Er (atom 31 and its equivalents): n₀ = 11.0034, χ₀ = -0.0141 eV⁻¹, χ = -0.0139 eV⁻¹, U = 0.704 eV

Mean energy of the shell's filled levels (eV), polymorph S976, and the U at which r²SCAN+U meets HSE06: U in + (HSE06 − at U in) / (at U in + 1 − at U in)
element  measured from                      HSE06   at U in  at U in + 1  U (eV)
Er       the mean of the filled O p levels  -0.784  -0.78    -1.326       3.26



Occupation-matrix control in r²SCAN+U, polymorph S976, Cr with 0 electrons: 1 of 1 starts converged (the shell has 1 high-spin filling), and the lowest 1 are listed
start           above lowest (eV an ion)  gap (eV)  moments (μB)
↑ none, ↓ none  0.0000                    0.85      O |m| 0.02 to 0.18 Cr |m| 1.93 to 1.93 Er |m| 2.97 to 2.97

Occupation-matrix control in r²SCAN+U, polymorph S976, Er with 11 electrons: 62 of 63 starts converged, and the lowest 28 end within 1 meV an ion of each other.
  
above lowest (eV an ion)  gap (eV)  moments (μB)
0.0000                    0.85      O |m| 0.03 to 0.18 Cr |m| 1.93 to 1.93 Er |m| 2.96 to 2.97

U-ramping in r²SCAN+U, polymorph S976
share of U  E (eV)        gap (eV)
0           -95777.13928  0.693
0.1         -95775.51143  0.809
0.2         -95773.90406  0.904
0.4         -95770.74377  1.021
0.6         -95767.6524   1.064
0.8         -95764.62953  1.034
1           -95761.68373  0.861

The routes to the ground state at that U, polymorph S976. Each is named for its start, which the run is free to leave. The fillings tried have the nominal charge's count of electrons, or one within an electron of it. Where none of them beat the state that the search began with, an element's lowest filling is that state's
route                          E (eV)        gap (eV)  moments (μB)
lowest of all                  -95761.69609  0.853     O |m| 0.03 to 0.18 Cr +1.93,+1.93,+1.93,+1.93 Er +2.96,+2.96,+2.97,+2.97
each element's lowest filling  -95761.69608  0.85      O |m| 0.03 to 0.18 Cr +1.93,+1.93,+1.93,+1.93 Er +2.96,+2.96,+2.97,+2.97
Our code's search              -95761.09304  0.856     O |m| 0.03 to 0.18 Cr +1.93,+1.93,+1.93,+1.93 Er +2.96,+2.96,+2.97,+2.97
U-ramping                      -95761.68373  0.861     O |m| 0.03 to 0.18 Cr +1.93,+1.93,+1.93,+1.93 Er +2.96,+2.96,+2.97,+2.97

Unlike fillings after relaxation of the cell and atoms in r²SCAN+U+D4, polymorph S976. The spin orders are calculated on filling 1
state      atoms  volume (Å³ an atom)  space group  E (eV)        gap (eV)  moments (μB)
filling 1  32     11.316               Pmn2_1       -95765.21196  0.298     O |m| 0.04 to 0.30 Cr +2.15,+2.15,+2.15,+2.15 Er +2.96,+2.96,+2.97,+2.97
filling 2  32     11.32                Pmn2_1       -95765.19677  0.31      O |m| 0.04 to 0.30 Cr +2.15,+2.15,+2.15,+2.15 Er +2.96,+2.96,+2.97,+2.97

The primitive cell to which the supercells and wavevectors below refer, and its spins, polymorph S976
a =   0.0000  -0.0002  -5.2684  (Å; length 5.268)
b =  -0.0001  -5.5753  -0.0002  (Å; length 5.575)
c = -12.3277  -0.0002   0.0001  (Å; length 12.328)
element  fractional position   moment (μB)
Cr       0.4625 0.9484 0.6569  +2.15
Cr       0.9625 0.0509 0.8430  +2.15
Cr       0.9623 0.0510 0.1568  +2.15
Cr       0.4624 0.9484 0.3429  +2.15
Er       0.4894 0.9970 0.9998  +2.96
Er       0.9895 0.0024 0.4999  +2.96
Er       0.9494 0.4925 0.9999  +2.97
Er       0.4494 0.5069 0.4999  +2.97

Collinear spin orders in r²SCAN+U, polymorph S976, with the occupation matrices held (which in tests changed such energies by up to about a third): the lowest 14 of 52, each against parallel spins in its own supercell (rows of the matrix on the primitive cell)
supercell    spins             above parallel (meV a primitive cell)  gap (eV)
100/010/001  uuuudduu          8.914                                  0.27
100/020/001  uuuudduduuuuuudu  10.215                                 0.27
100/010/001  uuuuuudd          11.545                                 0.27
100/010/001  uuuuuddd          16.054                                 0.27
100/010/001  uuuudddd          20.605                                 0.26
100/020/001  duudduududduudud  42.113                                 0.33
100/020/001  udduudddduudduud  43.494                                 0.32
100/020/001  duududduudduduud  47.676                                 0.34
100/020/001  udduudduduududud  49.175                                 0.32
100/020/001  duududududdududu  53.546                                 0.32
100/010/001  uudduuuu          58.844                                 0.45
100/010/001  uuddudud          58.859                                 0.46
100/010/001  uudduudd          59.199                                 0.45
101/011/002  uudduuuduudddddu  60.290                                 0.46

The order that is called the lowest from here on, polymorph S976
uuuuuuuu in 100/010/001

Heisenberg fit, E = −Σ J s·s′ over pairs of unit spins within 7.0 Å, polymorph S976: 52 orders, rms energy 182.581 meV, rms miss of an order that is left out 2.926 meV
pair   distance (Å)  pairs a cell  J (meV)         error (meV)
Cr–Cr  3.54–3.54     4             24.864          0.090
Cr–Cr  3.87–3.87     2             4.465           0.165
Cr–Cr  5.27–5.27     4             4.505           0.088
Cr–Cr  5.58–5.58     4             2.583           0.075
Cr–Cr  6.10–6.10     4             0.856           0.084
Cr–Cr  6.54–6.54     4             1.546           0.086
Cr–Cr  6.73–6.79     12            0.730           0.035
Cr–Er  3.13–3.17     8             0.208           0.067
Cr–Er  3.40–3.40     4             0.640           0.103
Cr–Er  3.67–3.67     4             1.352           0.095
Cr–Er  4.24–4.24     4             0.292           0.105
Cr–Er  5.56–5.63     8             -0.027          0.051
Cr–Er  5.80–5.87     8             0.073           0.051
Cr–Er  6.07–6.15     8             0.045           0.086
Cr–Er  6.19–6.27     8             0.033           0.084
Cr–Er  6.36–6.36     4             not determined
Cr–Er  6.47–6.48     4             not determined
Cr–Er  6.65–6.67     8             not determined
Cr–Er  6.78–6.87     12            0.009           0.052
Er–Er  3.67–3.71     4             -0.022          0.094
Er–Er  3.97–4.00     4             0.017           0.091
Er–Er  5.27–5.27     4             not determined
Er–Er  5.58–5.58     4             not determined
Er–Er  6.70–6.79     16            not determined

Our DFT code, HSE06, polymorph S976, the lowest order, run in supercell 100/010/001
Crystal: 32 atoms, lattice volume = 362.105 Å³
Magnetization: 20.0000 μB (168.0000 up, 148.0000 down)
Absolute magnetization: 21.9995 μB (∫|ρ↑−ρ↓|, with the PAW one-centre terms)
E sigma→0 (E₀):  -95630.018370 eV

Our DFT code, HSE06, polymorph S976, a rival (uuuudduu in 100/010/001), run in supercell 100/010/001
Crystal: 32 atoms, lattice volume = 362.105 Å³
Magnetization: 8.0000 μB (162.0000 up, 154.0000 down)
Absolute magnetization: 21.9876 μB (∫|ρ↑−ρ↓|, with the PAW one-centre terms)
E sigma→0 (E₀):  -95630.017247 eV

That rival above the lowest order, polymorph S976. It is the closest among the orders that fit one supercell with the lowest, kept their moments before the hybrid and differ from it in the fitted pairs' alignments. The hybrid's difference is rounded to a hundredth of a meV
functional  meV a primitive cell
r²SCAN+U    8.914
HSE06       1.120

Classical Monte Carlo on the fitted couplings, without anisotropy, polymorph S976. Those that aren't determined keep the damped fit's own values. The order parameter m is the root of the spins' share in their strongest wavevector, and the other columns are the largest cell's. χ is from the net moment's mean square with nothing subtracted, so in a cell with a net moment it grows with the cell
T (K)  m, 256 spins  m, 1536 spins  m, 3200 spins  C (k_B a spin)  χ (μB/T a spin)  net moment / saturation  wavevector
56     0.658         0.644          0.641          0.61            18.7             0.473                    0 0 0
74.4   0.632         0.610          0.606          0.68            11.5             0.427                    0 0 0
92     0.600         0.578          0.574          0.65            7.88             0.393                    0 0 0
122    0.552         0.519          0.511          0.50            4.44             0.340                    0 0 0
151    0.488         0.443          0.434          0.77            2.47             0.282                    0 0 0
200    0.354         0.202          0.146          0.59            0.133            0.071                    0 0.1 0
266    0.305         0.143          0.104          0.24            0.0174           0.029                    0 0.1 0
329    0.298         0.136          0.096          0.16            0.00952          0.024                    0 0.1 0

Peaks in that Monte Carlo, polymorph S976
spins  peak of m's variance (K)  maximum of smoothed C (K)  its height (k_B a spin)
256    178.3                     2                          1.09
1536   186.1                     8.29                       1.05
3200   185.6                     5                          1.08
peak of m's variance for 8 sets of couplings drawn from the fit's errors, each cooled through half as many temperatures, 256 spins (K): 174.71, 172.45, 172.33, 177.13, 173.91, 171.77, 174.28, 175.84
their standard deviation (K): 1.85
m at the lowest temperature (2 K), from the smallest cell to the largest: 0.968, 0.967, 0.967
the largest cell's strongest wavevector at the 55 temperatures below the peak: 0 0 0 at 55
its highest m there: 0.967

The lowest order after its own relaxation in r²SCAN+U+D4, polymorph S976
state         atoms  volume (Å³ an atom)  space group  E (eV)        gap (eV)  moments (μB)
lowest order  32     11.316               Pmn2_1       -95765.21197  0.298     O |m| 0.04 to 0.30 Cr +2.15,+2.15,+2.15,+2.15 Er +2.96,+2.96,+2.97,+2.97



Our DFT code, the run with spin–orbit coupling, polymorph S976. Fully relativistic potentials give this energy a zero of its own.
  R²SCAN+U gives a shell that isn't half full too little orbital moment, in an f shell by several times, so its orbital and total
  moments here are unreliable
Magnetization: |M| = 8.0006 μB,  M = (+8.0006, -0.0000, -0.0000) μB
E sigma→0 (E₀):  -95630.898247 eV
--- Hubbard shell moments (per corrected site; Tr N in electrons; μ in μ_B) ---
  shell 0 (Cr): Tr N=4.1313  μ_S=(+2.6546, -0.0005, +0.0001)  μ_L=(-0.0282, +0.0013, -0.0060)  μ=(+2.6265, +0.0008, -0.0059)
  shell 1 (Cr): Tr N=4.1314  μ_S=(+2.6522, -0.0005, -0.0002)  μ_L=(-0.0281, +0.0013, +0.0060)  μ=(+2.6241, +0.0008, +0.0059)
  shell 2 (Cr): Tr N=4.1318  μ_S=(+2.6561, +0.0005, +0.0001)  μ_L=(-0.0282, -0.0013, -0.0060)  μ=(+2.6279, -0.0008, -0.0059)
  shell 3 (Cr): Tr N=4.1318  μ_S=(+2.6563, +0.0005, -0.0002)  μ_L=(-0.0282, -0.0013, +0.0060)  μ=(+2.6281, -0.0008, +0.0059)
  shell 4 (Er): Tr N=10.9996  μ_S=(+2.8990, -0.0000, -0.0000)  μ_L=(+0.9762, -0.0000, -0.0003)  μ=(+3.8753, -0.0000, -0.0003)
  (the other shells' lines are left out)

Our DFT code, high-frequency dielectric response in HSE06, polymorph S976
The run left the spins that it started with, so it sets no share of exact exchange, and the final method is HSE06+D4.

On the structure relaxed in HSE06+D4, polymorph S976 (32 atoms, Pmn2_1, 11.02 Å³ an atom). The gaps are between the points of a coarse k-mesh, and so are upper limits
method and order        E (eV)        gap (eV)  net moment (μB)  moments (μB)
HSE06+D4, lowest order  -95638.30509  2.486     20.0             Cr +1.65,+1.65,+1.65,+1.65 Er +2.96,+2.96,+2.97,+2.97

The lowest order's own cell after that relaxation, and its moments over 0.3 μB, polymorph S976
a =   0.0000  -0.0000  -5.2146  (Å; length 5.215)
b =   0.0001  -5.5330  -0.0000  (Å; length 5.533)
c = -12.2226   0.0002   0.0000  (Å; length 12.223)
element  fractional position   moment (μB)
Cr       0.4601 0.9499 0.6570  +1.65
Cr       0.9601 0.0495 0.8428  +1.65
Cr       0.9601 0.0495 0.1570  +1.65
Cr       0.4602 0.9499 0.3428  +1.65
Er       0.4888 0.0014 0.9999  +2.96
Er       0.9888 0.9979 0.4999  +2.96
Er       0.9512 0.4919 0.9999  +2.97
Er       0.4512 0.5074 0.4999  +2.97

Starting structure, polymorph F3 (state F3-1), as r²SCAN+rVV10 relaxed it
atoms  volume (Å³ an atom)
64     11.679

Our DFT code, linear response in r²SCAN+U, polymorph F3, in a first state, with U in = Er 4.0 eV, cell repeated 1×1×1
Crystal: 64 atoms, lattice volume = 747.469 Å³
The response gave no U.

Our DFT code, linear response in r²SCAN+U, polymorph F3, in the lowest state of the search below, with U in = Er 4.0 eV, cell repeated 1×1×1
Crystal: 64 atoms, lattice volume = 747.469 Å³
The response gave no U.

U by element, polymorph F3. The U used comes from the state before the last search, as the mean over that element's sites, and the last column is how far it moves when recalculated in that search's lowest state
element  U used (eV)  from                           change (eV)
Er       4.0          not calculated: a trial value  no usable value

Occupation-matrix control in r²SCAN+U, polymorph F3, Er with 11 electrons: 63 of 63 starts converged (its two orbital bases give 63 distinct high-spin fillings), and the lowest 10 are listed.
  
start                                                                         above lowest (eV an ion)  gap (eV)  moments (μB)
↑ z3 xz2 yz2 z(x2-y2) xyz x(x2-3y2) y(3x2-y2), ↓ z3 xz2 yz2 x(x2-3y2)         0.0000                    0.00      Cr |m| 0.65 to 1.83 Er |m| 2.96 to 2.97
↑ x3 y3 z3 x(y2-z2) y(z2-x2) z(x2-y2) xyz, ↓ z3 x(y2-z2) y(z2-x2) xyz         0.0568                    0.00      Cr |m| 0.66 to 1.82 Er |m| 2.96 to 2.98
↑ z3 xz2 yz2 z(x2-y2) xyz x(x2-3y2) y(3x2-y2), ↓ xz2 xyz x(x2-3y2) y(3x2-y2)  0.0568                    0.00      Cr |m| 0.66 to 1.82 Er |m| 2.96 to 2.98
↑ z3 xz2 yz2 z(x2-y2) xyz x(x2-3y2) y(3x2-y2), ↓ xz2 yz2 z(x2-y2) xyz         0.0568                    0.00      Cr |m| 0.66 to 1.82 Er |m| 2.96 to 2.98
↑ z3 xz2 yz2 z(x2-y2) xyz x(x2-3y2) y(3x2-y2), ↓ yz2 z(x2-y2) xyz x(x2-3y2)   0.0568                    0.00      Cr |m| 0.66 to 1.82 Er |m| 2.96 to 2.98
↑ z3 xz2 yz2 z(x2-y2) xyz x(x2-3y2) y(3x2-y2), ↓ z3 xz2 yz2 xyz               0.0568                    0.00      Cr |m| 0.66 to 1.82 Er |m| 2.96 to 2.98
↑ x3 y3 z3 x(y2-z2) y(z2-x2) z(x2-y2) xyz, ↓ y3 z3 x(y2-z2) xyz               0.0568                    0.00      Cr |m| 0.66 to 1.82 Er |m| 2.96 to 2.98
↑ x3 y3 z3 x(y2-z2) y(z2-x2) z(x2-y2) xyz, ↓ x3 y3 z3 x(y2-z2)                0.0568                    0.00      Cr |m| 0.66 to 1.82 Er |m| 2.96 to 2.98
↑ x3 y3 z3 x(y2-z2) y(z2-x2) z(x2-y2) xyz, ↓ x3 y3 z(x2-y2) xyz               0.0568                    0.00      Cr |m| 0.66 to 1.82 Er |m| 2.96 to 2.98
↑ x3 y3 z3 x(y2-z2) y(z2-x2) z(x2-y2) xyz, ↓ x3 y3 z3 z(x2-y2)                0.0568                    0.00      Cr |m| 0.66 to 1.82 Er |m| 2.96 to 2.98
